# A shear to the peak of the stress for S1: Ba5Mg4Br18

Its self-consistent runs. A gap that is reported also takes in k-points off these meshes
| Program | Functional | Cutoff (eV) | Cell | Å³/atom | k-points | Energy (eV) | Band edges on its mesh (eV) | Pressure (GPa) | Largest force (eV/Å) |
| --- | --- | --- | --- | --- | --- | --- | --- | --- | --- |
| Our DFT code | r2scan+rvv10 | 500 | Ba5Mg4Br18 | 31.779 | 13 | −87819.69031 | 3.1333 7.9136 | −0.028 | 0.0008 |
| Our DFT code | r2scan+rvv10 | 500 | Ba5Mg4Br18 | 32.097 | 13 | −87819.68131 | 2.9727 7.7848 | −0.236 | 0.0009 |
| Our DFT code | r2scan+rvv10 | 500 | Ba5Mg4Br18 | 32.097 | 13 | −87819.67773 | 3.0478 7.7889 | −0.278 | 0.0018 |
| Our DFT code | r2scan+rvv10 | 500 | Ba5Mg4Br18 | 32.097 | 13 | −87819.68147 | 3.0329 7.7878 | −0.213 | 0.0018 |
| Our DFT code | r2scan+rvv10 | 500 | Ba5Mg4Br18 | 31.779 | 13 | −87819.68782 | 3.1324 7.9139 | −0.027 | 0.0014 |
| Our DFT code | r2scan+rvv10 | 500 | Ba5Mg4Br18 | 31.779 | 13 | −87819.68690 | 3.1316 7.9152 | −0.000 | 0.0010 |
| Our DFT code | r2scan+rvv10 | 500 | Ba5Mg4Br18 | 31.726 | 13 | −87819.69064 | 3.1460 7.9342 | 0.000 | 0.0019 |
| Our DFT code | r2scan+rvv10 | 500 | Ba5Mg4Br18 | 31.565 | 13 | −87819.62017 | 3.1850 7.9848 | 0.117 | 0.0013 |
| Our DFT code | r2scan+rvv10 | 500 | Ba5Mg4Br18 | 31.808 | 13 | −87819.62528 | 3.0988 7.8915 | 0.004 | 0.0014 |
| Our DFT code | r2scan+rvv10 | 500 | Ba5Mg4Br18 | 31.814 | 13 | −87819.62541 | 3.0935 7.8885 | −0.000 | 0.0006 |
| Our DFT code | r2scan+rvv10 | 500 | Ba5Mg4Br18 | 31.930 | 13 | −87819.43686 | 3.0429 7.8161 | 0.039 | 0.0010 |
| Our DFT code | r2scan+rvv10 | 500 | Ba5Mg4Br18 | 31.999 | 13 | −87819.43685 | 3.0270 7.7903 | −0.003 | 0.0018 |
| Our DFT code | r2scan+rvv10 | 500 | Ba5Mg4Br18 | 32.184 | 13 | −87819.13234 | 2.9874 7.6847 | −0.026 | 0.0019 |
| Our DFT code | r2scan+rvv10 | 500 | Ba5Mg4Br18 | 32.139 | 13 | −87819.12916 | 3.0202 7.7017 | −0.003 | 0.0023 |
| Our DFT code | r2scan+rvv10 | 500 | Ba5Mg4Br18 | 32.278 | 13 | −87818.74793 | 3.0387 7.6483 | 0.086 | 0.0021 |
| Our DFT code | r2scan+rvv10 | 500 | Ba5Mg4Br18 | 32.395 | 13 | −87818.75807 | 3.0108 7.6111 | 0.044 | 0.0018 |
| Our DFT code | r2scan+rvv10 | 500 | Ba5Mg4Br18 | 32.541 | 13 | −87818.76912 | 2.9460 7.5663 | −0.003 | 0.0010 |
| Our DFT code | r2scan+rvv10 | 500 | Ba5Mg4Br18 | 32.528 | 13 | −87818.76841 | 2.9511 7.5708 | −0.002 | 0.0016 |
| Our DFT code | r2scan+rvv10 | 500 | Ba5Mg4Br18 | 32.916 | 13 | −87818.39561 | 2.8311 7.4258 | 0.039 | 0.0010 |
| Our DFT code | r2scan+rvv10 | 500 | Ba5Mg4Br18 | 32.945 | 13 | −87818.41250 | 2.7766 7.4219 | 0.029 | 0.0008 |
| Our DFT code | r2scan+rvv10 | 500 | Ba5Mg4Br18 | 32.981 | 13 | −87818.41045 | 2.7618 7.4113 | 0.001 | 0.0007 |
| Our DFT code | r2scan+rvv10 | 500 | Ba5Mg4Br18 | 32.974 | 13 | −87818.40767 | 2.7626 7.4132 | 0.003 | 0.0008 |
| Our DFT code | r2scan+rvv10 | 500 | Ba5Mg4Br18 | 32.751 | 13 | −87818.58674 | 2.8763 7.4925 | −0.016 | 0.0014 |
| Our DFT code | r2scan+rvv10 | 500 | Ba5Mg4Br18 | 32.757 | 13 | −87818.59115 | 2.8698 7.4906 | −0.005 | 0.0012 |
| Our DFT code | r2scan+rvv10 | 500 | Ba5Mg4Br18 | 32.866 | 13 | −87818.49806 | 2.8239 7.4527 | −0.007 | 0.0007 |
| Our DFT code | r2scan+rvv10 | 500 | Ba5Mg4Br18 | 32.869 | 13 | −87818.50053 | 2.8241 7.4511 | −0.003 | 0.0008 |
